# A search for the first reaction for F1-1: Ca3Cr2Ga2O3F18

Its self-consistent runs, the preliminary ones and those for corrections included. Energies and band edges depend on the cutoff and k-points, and different programs and functionals share no zero
| Program | Functional | Cutoff (eV) | Cell | Å³/atom | k-points | Energy (eV) | Pressure (GPa) | Largest force (eV/Å) |
| --- | --- | --- | --- | --- | --- | --- | --- | --- |
| VASP | r2scan+rvv10 (spin) | 500 | O8 | 12.975 | 12 | −45.84282 |  | 0.6843 |
| VASP | r2scan+rvv10 (spin) | 600 | O8 | 16.454 | 12 | −46.56325 | 0.070 | 0.0352 |
| VASP | r2scan+rvv10 (spin) | 600 | O8 | 16.393 | 9 | −46.56359 | 0.007 | 0.0042 |
| VASP | r2scan+rvv10 | 500 | O8 | 16.393 | 9 | −40.87265 |  | 0.2181 |
| VASP | r2scan+rvv10 (spin) | 500 | O8 | 16.393 | 9 | −46.54343 |  | 0.1065 |
| VASP | r2scan+rvv10 (spin) | 500 | O8 | 16.393 | 9 | −46.54144 |  | 0.0978 |
| VASP | r2scan+rvv10 (spin) | 500 | O16 | 16.393 | 9 | −93.06972 |  | 0.0945 |
| VASP | r2scan+rvv10 (spin) | 500 | O16 | 16.393 | 10 | −93.08538 |  | 0.0902 |
| VASP | r2scan+rvv10 (spin) | 600 | O8 | 16.393 | 26 | −46.56325 | −0.108 | 0.0045 |
| VASP | r2scan+rvv10 (spin) | 500 | O8 | 12.975 | 24 | −45.84319 |  | 0.6848 |
| VASP | r2scan+rvv10 (spin) | 500 | O8 | 12.975 | 24 | −46.15198 |  | 0.6853 |
| VASP | r2scan+rvv10 (spin) | 500 | O16 | 12.975 | 22 | −92.15458 |  | 0.7489 |
| VASP | r2scan+rvv10 (spin) | 500 | Ca1F2 | 13.533 | 10 | −30.16720 |  | 0.0000 |
| VASP | r2scan+rvv10 | 600 | Ca1F2 | 13.219 | 8 | −30.17696 | 0.033 | 0.0000 |
| VASP | r2scan+rvv10 | 600 | Ca1F2 | 13.219 | 29 | −30.17706 | 0.017 | 0.0000 |
| VASP | r2scan+rvv10 (spin) | 500 | Cr2F6 | 11.575 | 13 | −74.85068 |  | 0.0177 |
| VASP | r2scan+rvv10 (spin) | 600 | Cr2F6 | 11.191 | 10 | −74.88554 | 0.050 | 0.0009 |
| VASP | r2scan+rvv10 | 500 | Cr2F6 | 11.191 | 13 | −69.35728 |  | 0.3524 |
| VASP | r2scan+rvv10 (spin) | 500 | Cr2F6 | 11.191 | 13 | −74.86256 |  | 0.0130 |
| VASP | r2scan+rvv10 (spin) | 500 | Cr2F6 | 11.191 | 13 | −74.87899 |  | 0.0299 |
| VASP | r2scan+rvv10 (spin) | 500 | Cr4F12 | 11.191 | 16 | −149.72377 |  | 0.0511 |
| VASP | r2scan+rvv10 (spin) | 500 | Cr4F12 | 11.191 | 8 | −149.74212 |  | 0.0529 |
| VASP | r2scan+rvv10 (spin) | 600 | Cr2F6 | 11.191 | 32 | −74.90260 | −0.346 | 0.0463 |
| VASP | r2scan+rvv10 (spin) | 500 | Ga2F6 | 11.514 | 13 | −62.15331 |  | 0.0477 |
| VASP | r2scan+rvv10 | 600 | Ga2F6 | 11.168 | 10 | −62.16987 | −0.005 | 0.0019 |
| VASP | r2scan+rvv10 | 600 | Ga2F6 | 11.168 | 32 | −62.17049 | −0.066 | 0.0021 |
| VASP | r2scan+rvv10 (spin) | 500 | Cr1Ga1F6 | 11.720 | 14 | −68.48289 |  | 0.0373 |
| VASP | r2scan+rvv10 (spin) | 600 | Cr1Ga1F6 | 11.231 | 10 | −68.51746 | 0.033 | 0.0044 |
| VASP | r2scan+rvv10 | 500 | Cr1Ga1F6 | 11.231 | 14 | −65.20438 |  | 0.1986 |
| VASP | r2scan+rvv10 (spin) | 500 | Cr1Ga1F6 | 11.231 | 14 | −68.50697 |  | 0.0247 |
| VASP | r2scan+rvv10 (spin) | 500 | Cr2Ga2F12 | 11.231 | 20 | −137.00609 |  | 0.0260 |
| VASP | r2scan+rvv10 (spin) | 500 | Cr2Ga2F12 | 11.231 | 8 | −137.01563 |  | 0.0241 |
| VASP | r2scan+rvv10 (spin) | 600 | Cr1Ga1F6 | 11.231 | 40 | −68.51785 | 0.008 | 0.0042 |
| VASP | r2scan+rvv10 (spin) | 500 | Ca8Ga4F28 | 13.322 | 6 | −365.58950 |  | 0.0827 |
| VASP | r2scan+rvv10 | 600 | Ca8Ga4F28 | 13.079 | 5 | −365.60674 | 0.004 | 0.0111 |
| VASP | r2scan+rvv10 | 600 | Ca8Ga4F28 | 13.079 | 16 | −365.60747 | 0.286 | 0.0108 |
| VASP | r2scan+rvv10 (spin) | 500 | F10Ga2Ca2 | 13.972 | 12 | −122.42383 |  | 0.0773 |
| VASP | r2scan+rvv10 | 600 | F10Ga2Ca2 | 13.834 | 8 | −122.39071 | −0.039 | 0.0058 |
| VASP | r2scan+rvv10 | 600 | F10Ga2Ca2 | 13.834 | 33 | −122.39083 | −0.039 | 0.0057 |
| VASP | r2scan+rvv10 | 600 | O1H2 | 650.000 | 1 | −15.06426 | −0.002 | 0.0012 |
| VASP | r2scan+rvv10 | 600 | O1H2 | 650.000 | 1 | −15.06427 | −0.002 | 0.0012 |
| VASP | r2scan+rvv10 (spin) | 500 | H24O12 | 7.553 | 6 | −189.25167 |  | 0.1471 |
| VASP | r2scan+rvv10 | 600 | H24O12 | 7.623 | 6 | −189.36414 | 0.038 | 0.0126 |
| VASP | r2scan+rvv10 | 600 | H24O12 | 7.623 | 16 | −189.36403 | −0.232 | 0.0126 |
| VASP | r2scan+rvv10 (spin) | 500 | H24O12 | 7.799 | 6 | −189.14530 |  | 0.1302 |
| VASP | r2scan+rvv10 | 600 | H24O12 | 7.701 | 6 | −189.29031 | 0.011 | 0.0062 |
| VASP | r2scan+rvv10 | 600 | H24O12 | 7.701 | 18 | −189.29003 | −0.193 | 0.0065 |
| VASP | r2scan+rvv10 (spin) | 500 | H8O4 | 6.227 | 12 | −63.04217 |  | 0.1829 |
| VASP | r2scan+rvv10 | 600 | H8O4 | 6.064 | 12 | −63.09340 | 0.126 | 0.0226 |
| VASP | r2scan+rvv10 | 600 | H8O4 | 6.064 | 40 | −63.09294 | −0.169 | 0.0225 |
| VASP | r2scan+rvv10 (spin) | 500 | Ga1H6O3F3 | 9.416 | 12 | −78.68268 |  | 0.1227 |
| VASP | r2scan+rvv10 | 600 | Ga1H6O3F3 | 8.629 | 8 | −78.77058 | −0.095 | 0.0170 |
| VASP | r2scan+rvv10 | 600 | Ga1H6O3F3 | 8.616 | 12 | −78.77029 | −0.035 | 0.0063 |
| VASP | r2scan+rvv10 | 600 | Ga1H6O3F3 | 8.616 | 28 | −78.77088 | −0.181 | 0.0063 |
| VASP | r2scan+rvv10 (spin) | 500 | Cr4O8F2 | 13.114 | 12 | −148.37893 |  | 0.2997 |
| VASP | r2scan+rvv10 (spin) | 600 | Cr4O8F2 | 12.289 | 12 | −148.57606 | −0.167 | 0.0263 |
| VASP | r2scan+rvv10 (spin) | 600 | Cr4O8F2 | 12.303 | 13 | −148.57768 | 0.069 | 0.0090 |
| VASP | r2scan+rvv10 (spin) | 600 | Cr4O8F2 | 12.303 | 42 | −148.57764 | 0.091 | 0.0093 |
| VASP | r2scan+rvv10 | 500 | Cr4O8F2 | 12.303 | 20 | −144.34877 |  | 1.8814 |
| VASP | r2scan+rvv10 (spin) | 500 | Cr4O8F2 | 12.303 | 20 | −148.50084 |  | 0.0237 |
| VASP | r2scan+rvv10 (spin) | 500 | Cr4O8F2 | 12.303 | 20 | −148.51807 |  | 0.0639 |
| VASP | r2scan+rvv10 (spin) | 500 | Cr8O16F4 | 12.303 | 15 | −297.04510 |  | 0.0797 |
| VASP | r2scan+rvv10 (spin) | 500 | Cr4O8F2 | 12.303 | 23 | −148.50171 |  | 0.0213 |
| VASP | r2scan+rvv10 (spin) | 500 | Cr8O16F4 | 12.303 | 15 | −297.08758 |  | 0.0303 |
| VASP | r2scan+rvv10 | 600 | Cr4O8F2 | 12.008 | 13 | −145.00204 | 0.021 | 0.0194 |
| VASP | r2scan+rvv10 | 600 | Cr4O8F2 | 11.995 | 15 | −145.03704 | −0.001 | 0.0206 |
| VASP | r2scan+rvv10 (spin) | 600 | Cr8O16F4 | 12.303 | 26 | −297.22138 | −0.085 | 0.0506 |
| VASP | r2scan+rvv10 | 600 | Cr4O8F2 | 11.995 | 89 | −145.03245 | 0.074 | 0.0347 |
| VASP | r2scan+rvv10 (spin) | 500 | Cr4O8F2 | 13.114 | 25 | −148.38654 |  | 0.2977 |
| VASP | r2scan+rvv10 (spin) | 500 | Cr4O8F2 | 13.114 | 25 | −148.38654 |  | 0.2945 |
| VASP | r2scan+rvv10 (spin) | 500 | Cr4O8F2 | 13.114 | 25 | −148.40111 |  | 0.3000 |
| VASP | r2scan+rvv10 (spin) | 600 | Cr4O8F2 | 12.313 | 10 | −148.59796 | −0.004 | 0.0035 |
| VASP | r2scan+rvv10 (spin) | 600 | Cr4O8F2 | 12.327 | 10 | −148.59833 | −0.029 | 0.0042 |
| VASP | r2scan+rvv10 (spin) | 500 | Cr1H6O3F3 | 9.631 | 12 | −84.98644 |  | 0.0973 |
| VASP | r2scan+rvv10 (spin) | 600 | Cr1H6O3F3 | 8.666 | 8 | −85.10407 | −0.039 | 0.0229 |
| VASP | r2scan+rvv10 (spin) | 600 | Cr1H6O3F3 | 8.662 | 12 | −85.10407 | −0.013 | 0.0014 |
| VASP | r2scan+rvv10 | 500 | Cr1H6O3F3 | 8.662 | 12 | −82.03096 |  | 0.4716 |
| VASP | r2scan+rvv10 (spin) | 500 | Cr1H6O3F3 | 8.662 | 12 | −85.06683 |  | 0.0535 |
| VASP | r2scan+rvv10 (spin) | 500 | Cr2H12O6F6 | 8.662 | 6 | −170.15349 |  | 0.0535 |
| VASP | r2scan+rvv10 (spin) | 600 | Cr1H6O3F3 | 8.662 | 28 | −85.10459 | −0.068 | 0.0016 |
| VASP | r2scan+rvv10 (spin) | 500 | Cr1H6O3F3 | 9.631 | 16 | −84.98354 |  | 0.0966 |
| VASP | r2scan+rvv10 (spin) | 500 | Cr2H12O6F6 | 9.631 | 13 | −169.94629 |  | 0.1121 |
| VASP | r2scan+rvv10 (spin) | 500 | Cr1H6O3F3 | 9.631 | 23 | −84.98479 |  | 0.0959 |
| VASP | r2scan+rvv10 (spin) | 600 | Cr2H12O6F6 | 9.631 | 16 | −170.00833 | −1.774 | 0.1244 |
| VASP | r2scan+rvv10 (spin) | 500 | Ga2H24O10F10 | 8.586 | 6 | −259.77052 |  | 0.1456 |
| VASP | r2scan+rvv10 | 600 | Ga2H24O10F10 | 8.313 | 5 | −259.89904 | −0.016 | 0.0227 |
| VASP | r2scan+rvv10 | 600 | Ga2H24O10F10 | 8.313 | 21 | −259.89769 | −0.181 | 0.0200 |
| VASP | r2scan+rvv10 (spin) | 500 | Cr2O4 | 9.446 | 15 | −69.44684 |  | 0.5802 |
| VASP | r2scan+rvv10 (spin) | 600 | Cr2O4 | 9.347 | 24 | −69.55404 | 0.156 | 0.0104 |
| VASP | r2scan+rvv10 | 500 | Cr2O4 | 9.347 | 36 | −67.06453 |  | 0.4733 |
| VASP | r2scan+rvv10 (spin) | 500 | Cr2O4 | 9.347 | 36 | −69.50842 |  | 0.0402 |
| VASP | r2scan+rvv10 (spin) | 500 | Cr2O4 | 9.347 | 36 | −69.07031 |  | 0.0189 |
| VASP | r2scan+rvv10 (spin) | 500 | Cr4O8 | 9.347 | 27 | −138.33828 |  | 0.5509 |
| VASP | r2scan+rvv10 (spin) | 500 | Cr2O4 | 9.347 | 36 | −69.50250 |  | 0.0164 |
| VASP | r2scan+rvv10 (spin) | 500 | Cr4O8 | 9.347 | 28 | −138.38355 |  | 0.1858 |
| VASP | r2scan+rvv10 (spin) | 500 | Cr4O8 | 9.347 | 20 | −138.32255 |  | 0.5491 |
| VASP | r2scan+rvv10 (spin) | 500 | Cr2O4 | 10.667 | 33 | −68.79815 |  | 0.2759 |
| VASP | r2scan+rvv10 (spin) | 500 | Cr2O4 | 10.667 | 33 | −68.33418 |  | 0.6180 |
| VASP | r2scan+rvv10 (spin) | 500 | Cr4O8 | 10.667 | 18 | −136.88035 |  | 0.5672 |
| VASP | r2scan+rvv10 (spin) | 600 | Cr4O8 | 9.329 | 15 | −138.52760 | 0.025 | 0.0086 |
| VASP | r2scan+rvv10 (spin) | 600 | Cr2O4 | 9.347 | 90 | −69.55144 | 0.165 | 0.0389 |
| VASP | r2scan+rvv10 (spin) | 600 | Cr4O8 | 9.329 | 50 | −138.52611 | 0.015 | 0.0126 |
| VASP | r2scan+rvv10 (spin) | 500 | Ga2H30O12F12 | 9.003 | 7 | −310.83879 |  | 0.1443 |
| VASP | r2scan+rvv10 | 600 | Ga2H30O12F12 | 8.625 | 6 | −311.03881 | −0.012 | 0.0360 |
| VASP | r2scan+rvv10 | 600 | Ga2H30O12F12 | 8.619 | 6 | −311.03609 | 0.010 | 0.0041 |
| VASP | r2scan+rvv10 | 600 | Ga2H30O12F12 | 8.619 | 26 | −311.03697 | −0.154 | 0.0054 |
